# Searches of neighbouring compositions: Dy3Au4F13

DFT here is VASP in r²SCAN+rVV10. “The potential” is a learned interatomic potential.

Au2F5, as DFT relaxed it:
C2; a 8.941, b 6.449, c 7.770, α 90.0, β 105.7, γ 90.0
Au 4c 0.047 0.030 0.364
Au 4c 0.358 0.977 0.166
F 4c 0.775 0.876 0.508
F 4c 0.574 0.946 0.188
F 4c 0.134 0.017 0.137
F 4c 0.633 0.266 0.879
F 4c 0.648 0.676 0.779
Au has 3 or 4 F at 1.90–2.11 Å; Au–Au contacts of 2.48 Å.

The relaxation of Au2F5 on the coarser k-mesh, printed by the script:
step   energy/eV  volume/Å³  force/(eV/Å)  pressure/GPa  cycles
   1  -240.73534    217.604        0.5167         2.235       8
   2  -240.73393    213.277        0.5192         2.935      16
   3  -240.79337    215.614        0.0424         0.242      13
   4  -240.79287    216.671        0.0268        -0.147      13
   5  -240.79429    216.121        0.0085        -0.083      11
   6  -240.79435    215.612        0.0149         0.082      11

VASP's OSZICAR for Au2F5, on the final 5×5×3 k-mesh:
       N       E                     dE             d eps       ncg     rms          rms(c)
DAV:   1    -0.240799941071E+03   -0.24080E+03   -0.30962E+00  7028   0.225E+01    0.106E+01
DAV:   2    -0.240789508266E+03    0.10433E-01   -0.19985E-01  8168   0.717E+00    0.531E+00
DAV:   3    -0.240793851914E+03   -0.43436E-02   -0.25091E-02  8644   0.209E+00    0.193E+00
DAV:   4    -0.240794254887E+03   -0.40297E-03   -0.24571E-03  8752   0.614E-01    0.114E-01
DAV:   5    -0.240794259202E+03   -0.43154E-05   -0.33339E-04  8596   0.236E-01    0.722E-02
DAV:   6    -0.240794279637E+03   -0.20435E-04   -0.70445E-05  6968   0.107E-01    0.454E-02
DAV:   7    -0.240794282137E+03   -0.25000E-05   -0.56103E-06  3496   0.553E-02
   1 F= -.24079428E+03 E0= -.24079428E+03  d E =-.137904E-75

Au3F7, as DFT relaxed it:
P1; a 4.442, b 6.276, c 10.821, α 94.4, β 95.5, γ 101.6
Au 0.410 0.868 0.575
Au 0.626 0.122 0.422
Au 0.771 0.585 0.229
Au 0.086 0.046 0.113
Au 0.866 0.013 0.890
Au 0.300 0.412 0.753
F 0.453 0.217 0.060
F 0.723 0.711 0.910
F 0.799 0.954 0.690
F 0.241 0.032 0.305
F 0.008 0.220 0.528
F 0.459 0.573 0.341
F 0.990 0.339 0.874
F 0.848 0.311 0.285
F 0.699 0.865 0.168
F 0.205 0.696 0.723
F 0.028 0.769 0.469
F 0.598 0.469 0.638
F 0.392 0.135 0.785
F 0.087 0.592 0.119
Au has 3 or 4 F at 1.90–2.17 Å; Au–Au contacts of 2.49–2.51 Å.

The relaxation of Au3F7 on the coarser k-mesh, printed by the script:
step   energy/eV  volume/Å³  force/(eV/Å)  pressure/GPa  cycles
   1  -356.94792    299.412        0.4995         2.409       8
   2  -356.95547    293.448          0.52         3.043      14
   3  -357.05339     292.89        0.0684         0.185      11
   4  -357.04452    292.658        0.1234        -0.259      11
   5   -357.0606     292.59        0.0264          0.02      12
   6  -357.05972    292.391        0.0307        -0.038      11
   7  -357.06165    292.587        0.0105        -0.044      12

VASP's OSZICAR for Au3F7, on the final 5×4×2 k-mesh:
       N       E                     dE             d eps       ncg     rms          rms(c)
DAV:   1    -0.357063570172E+03   -0.35706E+03   -0.45975E+00  9336   0.229E+01    0.133E+01
DAV:   2    -0.357055769830E+03    0.78003E-02   -0.28234E-01 11032   0.681E+00    0.691E+00
DAV:   3    -0.357060905295E+03   -0.51355E-02   -0.33304E-02 11032   0.217E+00    0.221E+00
DAV:   4    -0.357061487106E+03   -0.58181E-03   -0.39331E-03 11352   0.708E-01    0.200E-01
DAV:   5    -0.357061477016E+03    0.10090E-04   -0.48828E-04 11432   0.260E-01    0.121E-01
DAV:   6    -0.357061517114E+03   -0.40097E-04   -0.13228E-04  9544   0.123E-01    0.812E-02
DAV:   7    -0.357061528552E+03   -0.11438E-04   -0.12078E-05  4416   0.693E-02    0.223E-02
DAV:   8    -0.357061529318E+03   -0.76674E-06   -0.70940E-06  3648   0.338E-02
   1 F= -.35706153E+03 E0= -.35706153E+03  d E =-.202547E-79

Au2F3, as DFT relaxed it:
P-1; a 4.132, b 8.592, c 9.404, α 113.1, β 91.2, γ 91.0
Au 2i 0.542 0.215 0.667
Au 2i 0.485 0.107 0.362
Au 1b 0.000 0.000 0.500
Au 1c 0.000 0.500 0.000
Au 1a 0.000 0.000 0.000
Au 1g 0.000 0.500 0.500
F 2i 0.634 0.876 0.869
F 2i 0.359 0.531 0.382
F 2i 0.124 0.711 0.670
F 2i 0.897 0.910 0.153
F 2i 0.359 0.664 0.066
F 2i 0.873 0.586 0.214
Au has 3 to 6 F at 1.93–3.54 Å.

The relaxation of Au2F3 on the coarser k-mesh, printed by the script:
step   energy/eV  volume/Å³  force/(eV/Å)  pressure/GPa  cycles
   1  -447.74556    312.711        0.4837         2.203       9
   2  -447.73515    306.486        0.4823         2.982      13
   3  -447.82311    310.369        0.0599         0.114      13
   4  -447.81589    307.961        0.4264        -0.391      14
   5  -447.83657    309.296        0.1051        -0.019      11
   6  -447.84129    308.184        0.1685        -0.121      12
   7  -447.84387    307.906        0.1325        -0.082      12
   8  -447.84536     308.07        0.0352         0.034      12
   9  -447.84544    306.858         0.061         0.035      12
  10  -447.84573    306.924        0.0229        -0.038      12
  11  -447.84602    307.057        0.0127        -0.021      12

VASP's OSZICAR for Au2F3, on the final 6×3×3 k-mesh:
       N       E                     dE             d eps       ncg     rms          rms(c)
DAV:   1    -0.447897165113E+03   -0.44790E+03   -0.55569E+00 14200   0.211E+01    0.143E+01
DAV:   2    -0.447848119345E+03    0.49046E-01   -0.32304E-01 15712   0.794E+00    0.749E+00
DAV:   3    -0.447847519383E+03    0.59996E-03   -0.63526E-02 15288   0.267E+00    0.332E+00
DAV:   4    -0.447848885028E+03   -0.13656E-02   -0.98797E-03 14688   0.993E-01    0.615E-01
DAV:   5    -0.447848253044E+03    0.63198E-03   -0.20418E-03 15120   0.727E-01    0.202E-01
DAV:   6    -0.447848286013E+03   -0.32969E-04   -0.77034E-04 15560   0.256E-01    0.145E-01
DAV:   7    -0.447848280808E+03    0.52044E-05   -0.76412E-05 12776   0.124E-01    0.517E-02
DAV:   8    -0.447848286731E+03   -0.59224E-05   -0.69967E-06  5768   0.339E-02
   1 F= -.44784829E+03 E0= -.44784829E+03  d E =-.209970E-13

Au3F4, as DFT relaxed it:
P-1; a 4.100, b 9.384, c 11.945, α 69.8, β 88.5, γ 83.1
Au 2i 0.490 0.959 0.655
Au 1d 0.500 0.000 0.000
Au 1e 0.500 0.500 0.000
Au 2i 0.047 0.414 0.280
Au 2i 0.960 0.650 0.480
Au 2i 0.503 0.540 0.364
Au 2i 0.969 0.717 0.237
F 2i 0.860 0.975 0.111
F 2i 0.588 0.117 0.713
F 2i 0.608 0.367 0.162
F 2i 0.136 0.175 0.258
F 2i 0.888 0.906 0.435
F 2i 0.401 0.800 0.594
F 2i 0.477 0.784 0.083
F 2i 0.104 0.579 0.062
Au has 1 to 6 F at 1.93–3.35 Å.

The relaxation of Au3F4 on the coarser k-mesh, printed by the script:
step   energy/eV  volume/Å³  force/(eV/Å)  pressure/GPa  cycles
   1  -662.99063    428.188        0.4999         2.367      10
   2  -662.96832    419.668         0.498         3.189      12
   3  -663.09543    430.163        0.0509        -0.319      16
   4  -663.10194    427.955        0.0406        -0.013      13
   5  -663.10443    428.224        0.0142         0.046      12

VASP's OSZICAR for Au3F4, on the final 6×3×2 k-mesh:
       N       E                     dE             d eps       ncg     rms          rms(c)
DAV:   1    -0.663104404757E+03   -0.66310E+03   -0.80728E+00 13960   0.212E+01    0.169E+01
DAV:   2    -0.663039606706E+03    0.64798E-01   -0.54347E-01 15224   0.894E+00    0.936E+00
DAV:   3    -0.663036373782E+03    0.32329E-02   -0.99671E-02 15632   0.293E+00    0.435E+00
DAV:   4    -0.663038153795E+03   -0.17800E-02   -0.19318E-02 14800   0.129E+00    0.915E-01
DAV:   5    -0.663037249669E+03    0.90413E-03   -0.42222E-03 14920   0.932E-01    0.313E-01
DAV:   6    -0.663037281649E+03   -0.31980E-04   -0.12042E-03 15544   0.269E-01    0.286E-01
DAV:   7    -0.663037312901E+03   -0.31252E-04   -0.99466E-05 12504   0.111E-01    0.614E-02
DAV:   8    -0.663037313512E+03   -0.61101E-06   -0.14526E-05  6120   0.722E-02
   1 F= -.66303731E+03 E0= -.66303728E+03  d E =-.628256E-04

Au3F8, as DFT relaxed it:
P21/c; a 5.126, b 10.652, c 7.641, α 90.0, β 132.1, γ 90.0
Au 4e 0.731 0.319 0.046
Au 2b 0.500 0.000 0.000
F 4e 0.626 0.478 0.893
F 4e 0.962 0.901 0.142
F 4e 0.857 0.345 0.702
F 4e 0.424 0.269 0.251
Au has 4 F at 1.92–2.16 Å.

The relaxation of Au3F8 on the coarser k-mesh, printed by the script:
step   energy/eV  volume/Å³  force/(eV/Å)  pressure/GPa  cycles
   1  -365.99343    337.036        0.1444        -1.691      22
   2  -366.07007    330.326        0.1604        -1.379      12
   3  -366.14504    323.681        0.1338        -1.112      13
   4  -366.21986    315.363        0.0675         -0.58      14
   5  -366.24332    307.229         0.069        -0.183      14
   6  -366.24844    307.027        0.0226         0.129      12
   7  -366.24901    309.706         0.019         -0.01      13

VASP's OSZICAR for Au3F8, on the final 5×4×2 k-mesh:
       N       E                     dE             d eps       ncg     rms          rms(c)
DAV:   1     0.666390593953E+04    0.66639E+04   -0.11665E+05 13328   0.241E+03
DAV:   2     0.827060381243E+03   -0.58368E+04   -0.54765E+04 12376   0.125E+03
DAV:   3    -0.347073141544E+03   -0.11741E+04   -0.11179E+04 23412   0.683E+02
DAV:   4    -0.492190039193E+03   -0.14512E+03   -0.14041E+03 22984   0.291E+02
DAV:   5    -0.504813947134E+03   -0.12624E+02   -0.12450E+02 24472   0.842E+01
DAV:   6    -0.505396246944E+03   -0.58230E+00   -0.57688E+00 23056   0.184E+01    0.631E+01
DAV:   7    -0.373945661479E+03    0.13145E+03   -0.60261E+01 22104   0.803E+01    0.436E+01
DAV:   8    -0.366210751595E+03    0.77349E+01   -0.26804E+01 24640   0.486E+01    0.433E+01
DAV:   9    -0.366600303723E+03   -0.38955E+00   -0.21421E+00 23312   0.938E+00    0.417E+01
DAV:  10    -0.366320130326E+03    0.28017E+00   -0.15979E+00 21824   0.140E+01    0.188E+01
DAV:  11    -0.366279164143E+03    0.40966E-01   -0.80740E-01 23264   0.785E+00    0.611E+00
DAV:  12    -0.366256588447E+03    0.22576E-01   -0.20798E-01 23840   0.316E+00    0.352E+00
DAV:  13    -0.366251006392E+03    0.55821E-02   -0.24492E-02 24248   0.133E+00    0.245E+00
DAV:  14    -0.366246541308E+03    0.44651E-02   -0.20538E-02 22176   0.124E+00    0.149E+00
DAV:  15    -0.366252200570E+03   -0.56593E-02   -0.13610E-02 21752   0.701E-01    0.448E-01
DAV:  16    -0.366252698191E+03   -0.49762E-03   -0.15792E-03 22456   0.413E-01    0.314E-01
DAV:  17    -0.366252933828E+03   -0.23564E-03   -0.26736E-04 23560   0.127E-01    0.152E-01
DAV:  18    -0.366252979693E+03   -0.45865E-04   -0.13692E-04 21552   0.129E-01    0.526E-02
DAV:  19    -0.366252978819E+03    0.87416E-06   -0.86877E-06  8536   0.538E-02
   1 F= -.36625298E+03 E0= -.36625298E+03  d E =-.422135E-17  mag=     2.0003

The lowest states of the two searches for AuF, in the potential:
group  atoms  Å³/atom  meV/atom
P1        32    15.19       0.0
P1        32    15.21       0.4
P1        32    15.32       0.8
C2/c      16    14.49       7.7
P21/m     16    14.36       7.7
P-1       24    14.38       7.7
P-1        8    14.24       8.3
P1        32    14.37      10.7
P21       16    15.00      11.1
P1        32    14.43      11.7
P1        32    14.45      14.7
P1        32    14.57      16.9

The lowest of them:
P1; a 7.177, b 7.703, c 9.625, α 67.0, β 87.6, γ 82.8
Au 0.815 0.500 0.476
Au 0.468 0.036 0.487
Au 0.474 0.384 0.485
Au 0.833 0.166 0.976
Au 0.503 0.631 0.637
Au 0.502 0.777 0.343
Au 0.819 0.840 0.487
Au 0.344 0.632 0.020
Au 0.147 0.864 0.633
Au 0.140 0.013 0.337
Au 0.793 0.105 0.626
Au 0.338 0.160 0.952
Au 0.157 0.615 0.487
Au 0.776 0.241 0.336
Au 0.131 0.262 0.487
Au 0.848 0.652 0.988
F 0.508 0.029 0.122
F 0.432 0.510 0.883
F 0.401 0.401 0.191
F 0.923 0.024 0.856
F 0.737 0.307 0.095
F 0.282 0.866 0.846
F 0.265 0.759 0.152
F 0.774 0.387 0.795
F 0.895 0.947 0.158
F 0.039 0.619 0.851
F 0.000 0.504 0.163
F 0.524 0.132 0.813
F 0.154 0.198 0.094
F 0.688 0.791 0.814
F 0.660 0.681 0.128
F 0.173 0.295 0.785
Au has 0 to 4 F at 1.90–3.58 Å; Au–Au contacts of 2.58 Å. Such a cell may have separated into a metal and a compound, so its energy needn't be one phase's.

The lowest states of the two searches for Au2F3, in the potential:
group  atoms  Å³/atom  meV/atom
P-1       20    15.64       0.0
P-1       20    15.93       1.4
P21/m     40    14.91      11.2
P-1       60    14.98      19.6
P1        60    15.64      25.4
P1        20    15.72      30.1
P1        40    16.05      31.1
P1        60    15.92      31.4
P1        20    16.47      31.6
P-1       40    15.79      36.1
P-1       20    15.33      37.7
P1        20    15.25      38.0

The lowest of them:
P1; a 4.056, b 8.949, c 9.503, α 114.6, β 91.4, γ 93.1
Au 0.548 0.214 0.664
Au 0.451 0.786 0.336
Au 0.497 0.094 0.358
Au 0.502 0.906 0.642
Au 0.000 0.000 0.500
Au 0.000 0.500 0.000
Au 0.000 0.000 0.000
Au 0.000 0.500 0.500
F 0.620 0.882 0.868
F 0.362 0.543 0.391
F 0.072 0.721 0.656
F 0.898 0.909 0.145
F 0.381 0.118 0.133
F 0.639 0.456 0.608
F 0.928 0.279 0.343
F 0.102 0.091 0.855
F 0.366 0.663 0.068
F 0.879 0.588 0.212
F 0.121 0.413 0.788
F 0.634 0.337 0.932
Au has 0 to 4 F at 1.91–2.76 Å.

The lowest states of the two searches for Au3F4, in the potential:
group  atoms  Å³/atom  meV/atom
P-1       28    15.29       0.0
P1        28    15.49       4.2
P1        56    15.57       8.9
P1        28    15.56      11.2
P-1       28    15.91      14.2
P-1       56    15.32      20.1
P1        56    16.27      33.6
P1        56    16.26      36.1
P1        56    16.30      38.8
P1        56    16.15      41.1
P1        56    16.95      43.4
P1        56    15.65      43.7

The lowest of them:
P-1; a 4.094, b 9.410, c 12.021, α 68.8, β 88.4, γ 82.8
Au 2i 0.488 0.959 0.656
Au 1d 0.500 0.000 0.000
Au 1e 0.500 0.500 0.000
Au 2i 0.049 0.414 0.282
Au 2i 0.958 0.648 0.478
Au 2i 0.503 0.536 0.368
Au 2i 0.967 0.714 0.237
F 2i 0.858 0.972 0.110
F 2i 0.586 0.114 0.715
F 2i 0.615 0.373 0.162
F 2i 0.142 0.178 0.258
F 2i 0.885 0.903 0.432
F 2i 0.398 0.807 0.595
F 2i 0.468 0.786 0.083
F 2i 0.108 0.577 0.062
Au has 1 to 5 F at 1.91–3.38 Å.

The lowest states of the two searches for Au3F5, in the potential:
group  atoms  Å³/atom  meV/atom
P1        32    15.99       0.0
P1        32    16.22       0.4
P1        32    15.90       5.5
P1        64    15.40       6.5
P1        64    15.42       8.3
P1        32    16.08       8.3
P1        32    15.83      11.9
P1        32    15.78      16.6
P1        64    15.09      19.3
P1        32    15.90      20.1
P1        32    15.24      21.5
P1        32    15.73      23.3

The lowest of them:
P1; a 4.758, b 9.855, c 12.117, α 66.2, β 87.7, γ 80.0
Au 0.504 0.196 0.844
Au 0.588 0.914 0.006
Au 0.505 0.157 0.076
Au 0.062 0.983 0.112
Au 0.981 0.263 0.945
Au 0.063 0.022 0.882
Au 0.771 0.331 0.256
Au 0.904 0.122 0.576
Au 0.948 0.561 0.237
Au 0.997 0.627 0.902
Au 0.123 0.832 0.464
Au 0.713 0.506 0.589
F 0.005 0.555 0.477
F 0.852 0.508 0.831
F 0.670 0.785 0.857
F 0.282 0.441 0.328
F 0.713 0.284 0.432
F 0.570 0.151 0.667
F 0.140 0.734 0.983
F 0.770 0.957 0.454
F 0.424 0.440 0.707
F 0.560 0.172 0.241
F 0.092 0.969 0.721
F 0.609 0.682 0.137
F 0.320 0.467 0.954
F 0.948 0.323 0.688
F 0.195 0.962 0.300
F 0.839 0.385 0.089
F 0.061 0.753 0.233
F 0.227 0.097 0.486
F 0.497 0.699 0.474
F 0.048 0.713 0.626
Au has 1 to 4 F at 1.88–2.58 Å; Au–Au contacts of 2.47 Å.

The lowest states of the two searches for Au3F2, in the potential:
group  atoms  Å³/atom  meV/atom
P-1       10    14.64       0.0
P-1       10    14.64       0.0
C2        20    14.64       0.1
P-1       30    14.77       0.7
P-1       30    14.79       1.4
P1        30    14.81       6.6
P-1       20    15.09       6.6
C2/c      20    15.02       7.1
P1        40    14.83      11.3
P-1       30    14.82      11.5
P-1       60    15.49      17.5
P1        60    15.53      21.1

The lowest of them:
P-1; a 2.978, b 4.135, c 11.945, α 85.9, β 86.5, γ 89.1
Au 2i 0.539 0.528 0.880
Au 2i 0.075 0.053 0.776
Au 1g 0.000 0.500 0.500
Au 1a 0.000 0.000 0.000
F 2i 0.743 0.615 0.644
F 2i 0.771 0.875 0.416
Au has 0 to 4 F at 1.92–2.85 Å. Such a cell may have separated into a metal and a compound, so its energy needn't be one phase's.

The lowest states of the two searches for Au2F, in the potential:
group  atoms  Å³/atom  meV/atom
P-1       12    14.94       0.0
P1        24    14.94       0.0
P-1       24    15.14       1.9
C2        24    15.09       4.6
P1        24    15.09       4.7
P21/m     24    15.04       5.3
Cc        24    15.48      51.6
P1        12    15.51      51.8
Cmc21     12    15.45      52.0
P1        24    14.96      54.5
P1        24    15.51      54.9
Cmcm       6    14.90      56.2

The lowest of them:
P1; a 2.954, b 4.118, c 14.782, α 86.7, β 87.2, γ 89.3
Au 0.389 0.398 0.503
Au 0.477 0.960 0.726
Au 0.838 0.356 0.195
Au 0.368 0.878 0.097
Au 0.949 0.440 0.811
Au 0.894 0.398 0.003
Au 0.310 0.836 0.280
Au 0.419 0.918 0.909
F 0.155 0.771 0.436
F 0.141 0.516 0.620
F 0.624 0.025 0.570
F 0.637 0.280 0.386
Au has 0 to 4 F at 1.92–2.86 Å. Such a cell may have separated into a metal and a compound, so its energy needn't be one phase's.

The lowest states of the two searches for Au3F7, in the potential:
group  atoms  Å³/atom  meV/atom
P1        20    14.97       0.0
P-1       20    15.81       0.2
P-1       20    14.55       5.0
P-1       20    14.94      11.4
P-1       20    14.98      11.4
P-1       20    15.37      13.6
P-1       20    14.60      14.2
P-1       20    14.70      19.8
P-1       20    15.23      20.8
P1        10    15.62      21.1
P21       20    16.21      21.4
P1        20    16.06      22.4

The lowest of them:
P1; a 4.552, b 6.287, c 10.805, α 92.5, β 96.8, γ 102.2
Au 0.409 0.874 0.577
Au 0.627 0.120 0.421
Au 0.777 0.582 0.229
Au 0.083 0.046 0.112
Au 0.867 0.014 0.890
Au 0.298 0.411 0.753
F 0.436 0.216 0.059
F 0.726 0.715 0.914
F 0.786 0.958 0.694
F 0.253 0.038 0.302
F 0.996 0.213 0.528
F 0.476 0.566 0.339
F 0.993 0.335 0.869
F 0.844 0.306 0.283
F 0.713 0.864 0.170
F 0.208 0.693 0.720
F 0.043 0.776 0.468
F 0.590 0.470 0.642
F 0.384 0.135 0.785
F 0.082 0.594 0.122
Au has 3 or 4 F at 1.88–2.14 Å; Au–Au contacts of 2.47–2.49 Å.

The lowest states of the two searches for Au2F5, in the potential:
group  atoms  Å³/atom  meV/atom
C2        14    15.54       0.0
P1        14    16.00       2.6
P1        28    15.91       2.7
C2        14    14.76       2.9
P21       14    14.74       4.1
P21       14    14.73       4.1
P1        14    14.42       5.1
P-1       14    13.90       9.2
P-1       28    14.72       9.6
P-1       14    15.02       9.8
P-1       14    15.05      11.5
P-1       14    14.06      12.5

The lowest of them:
C2; a 8.950, b 6.455, c 7.810, α 90.0, β 105.3, γ 90.0
Au 4c 0.045 0.031 0.364
Au 4c 0.356 0.976 0.169
F 4c 0.780 0.880 0.509
F 4c 0.569 0.949 0.190
F 4c 0.134 0.013 0.142
F 4c 0.637 0.261 0.878
F 4c 0.646 0.678 0.775
Au has 3 or 4 F at 1.88–2.09 Å; Au–Au contacts of 2.46 Å.
